# A pull to the peak of the stress for F1-1: Lu9Nb2Tl

Its self-consistent runs, the preliminary ones and those for corrections included. Energies and band edges depend on the program, functional, cutoff and k-points
| Program | Functional | Cutoff (eV) | Cell | Å³/atom | k-points | Energy (eV) | Pressure (GPa) | Largest force (eV/Å) |
| --- | --- | --- | --- | --- | --- | --- | --- | --- |
| Our DFT code | r2scan+rvv10 | 500 | Lu36Nb8Tl4 | 26.026 | 21 | −612991.69340 | −0.004 | 0.0014 |
| Our DFT code | r2scan+rvv10 | 500 | Lu36Nb8Tl4 | 26.026 | 36 | −612991.70795 | −0.013 | 0.0358 |
| Our DFT code | r2scan+rvv10 | 500 | Lu36Nb8Tl4 | 26.139 | 28 | −612991.66979 | −0.217 | 0.0004 |
| Our DFT code | r2scan+rvv10 | 500 | Lu36Nb8Tl4 | 26.511 | 28 | −612991.61304 | −0.959 | 0.0013 |
| Our DFT code | r2scan+rvv10 | 500 | Lu36Nb8Tl4 | 26.109 | 28 | −612991.67015 | −0.154 | 0.0007 |
| Our DFT code | r2scan+rvv10 | 500 | Lu36Nb8Tl4 | 26.341 | 28 | −612991.38261 | −0.524 | 0.0003 |
| Our DFT code | r2scan+rvv10 | 500 | Lu36Nb8Tl4 | 26.397 | 28 | −612991.38373 | −0.632 | 0.0011 |
| Our DFT code | r2scan+rvv10 | 500 | Lu36Nb8Tl4 | 26.743 | 28 | −612990.52961 | −1.222 | 0.0004 |
| Our DFT code | r2scan+rvv10 | 500 | Lu36Nb8Tl4 | 26.771 | 28 | −612990.52969 | −1.273 | 0.0015 |
| Our DFT code | r2scan+rvv10 | 500 | Lu36Nb8Tl4 | 27.106 | 28 | −612989.08662 | −1.823 | 0.0094 |
| Our DFT code | r2scan+rvv10 | 500 | Lu36Nb8Tl4 | 27.176 | 28 | −612989.08781 | −1.946 | 0.0097 |
| Our DFT code | r2scan+rvv10 | 500 | Lu36Nb8Tl4 | 27.546 | 28 | −612987.21046 | −2.429 | 0.0091 |
| Our DFT code | r2scan+rvv10 | 500 | Lu36Nb8Tl4 | 27.512 | 28 | −612987.21115 | −2.377 | 0.0012 |
| Our DFT code | r2scan+rvv10 | 500 | Lu36Nb8Tl4 | 27.812 | 28 | −612984.98327 | −2.826 | 0.0071 |
| Our DFT code | r2scan+rvv10 | 500 | Lu36Nb8Tl4 | 27.927 | 28 | −612984.98677 | −2.983 | 0.0071 |
| Our DFT code | r2scan+rvv10 | 500 | Lu36Nb8Tl4 | 28.311 | 28 | −612982.30584 | −3.911 | 0.0015 |
| Our DFT code | r2scan+rvv10 | 500 | Lu36Nb8Tl4 | 28.033 | 28 | −612982.33083 | −3.542 | 0.0019 |
| Our DFT code | r2scan+rvv10 | 500 | Lu36Nb8Tl4 | 28.097 | 28 | −612979.12236 | −3.527 | 0.0012 |
| Our DFT code | r2scan+rvv10 | 500 | Lu36Nb8Tl4 | 28.595 | 28 | −612979.18798 | −4.057 | 0.0079 |
| Our DFT code | r2scan+rvv10 | 500 | Lu36Nb8Tl4 | 28.662 | 28 | −612979.18860 | −4.136 | 0.0026 |
| Our DFT code | r2scan+rvv10 | 500 | Lu36Nb8Tl4 | 29.276 | 28 | −612979.97924 | 3.326 | 0.0015 |
| Our DFT code | r2scan+rvv10 | 500 | Lu36Nb8Tl4 | 30.637 | 28 | −612981.74130 | 2.513 | 0.0045 |
| Our DFT code | r2scan+rvv10 | 500 | Lu36Nb8Tl4 | 32.029 | 28 | −612986.97312 | 1.517 | 0.0012 |
| Our DFT code | r2scan+rvv10 | 500 | Lu36Nb8Tl4 | 33.452 | 28 | −612987.60649 | 0.478 | 0.0091 |
| Our DFT code | r2scan+rvv10 | 500 | Lu36Nb8Tl4 | 34.122 | 28 | −612987.69113 | 0.048 | 0.0023 |
| Our DFT code | r2scan+rvv10 | 500 | Lu36Nb8Tl4 | 34.196 | 28 | −612987.69228 | 0.000 | 0.0014 |
| Our DFT code | r2scan+rvv10 | 500 | Lu36Nb8Tl4 | 28.350 | 28 | −612980.81835 | −3.915 | 0.0057 |
| Our DFT code | r2scan+rvv10 | 500 | Lu36Nb8Tl4 | 28.971 | 28 | −612983.33368 | 1.509 | 0.2423 |
| Our DFT code | r2scan+rvv10 | 500 | Lu36Nb8Tl4 | 28.971 | 28 | −612983.95663 | 3.604 | 0.0062 |
| Our DFT code | r2scan+rvv10 | 500 | Lu36Nb8Tl4 | 30.315 | 28 | −612985.83296 | 2.575 | 0.0005 |
| Our DFT code | r2scan+rvv10 | 500 | Lu36Nb8Tl4 | 31.689 | 28 | −612987.07159 | 1.424 | 0.0043 |
| Our DFT code | r2scan+rvv10 | 500 | Lu36Nb8Tl4 | 33.093 | 28 | −612987.63800 | 0.388 | 0.0015 |
| Our DFT code | r2scan+rvv10 | 500 | Lu36Nb8Tl4 | 33.632 | 28 | −612987.69295 | 0.028 | 0.0021 |
| Our DFT code | r2scan+rvv10 | 500 | Lu36Nb8Tl4 | 33.677 | 28 | −612987.69310 | −0.034 | 0.0086 |
| Our DFT code | r2scan+rvv10 | 500 | Lu36Nb8Tl4 | 33.661 | 28 | −612987.69316 | −0.011 | 0.0058 |
| Our DFT code | r2scan+rvv10 | 500 | Lu36Nb8Tl4 | 28.506 | 28 | −612980.01403 | −4.052 | 0.0056 |
| Our DFT code | r2scan+rvv10 | 500 | Lu36Nb8Tl4 | 28.817 | 28 | −612983.55588 | 1.622 | 0.2059 |
| Our DFT code | r2scan+rvv10 | 500 | Lu36Nb8Tl4 | 28.817 | 28 | −612984.07141 | 3.577 | 0.0052 |
| Our DFT code | r2scan+rvv10 | 500 | Lu36Nb8Tl4 | 30.152 | 28 | −612985.91607 | 2.536 | 0.0004 |
| Our DFT code | r2scan+rvv10 | 500 | Lu36Nb8Tl4 | 31.517 | 28 | −612987.11818 | 1.367 | 0.0031 |
| Our DFT code | r2scan+rvv10 | 500 | Lu36Nb8Tl4 | 32.912 | 28 | −612987.65153 | 0.335 | 0.0098 |
| Our DFT code | r2scan+rvv10 | 500 | Lu36Nb8Tl4 | 33.379 | 28 | −612987.69376 | 0.026 | 0.0013 |
| Our DFT code | r2scan+rvv10 | 500 | Lu36Nb8Tl4 | 33.420 | 28 | −612987.69390 | −0.031 | 0.0070 |
| Our DFT code | r2scan+rvv10 | 500 | Lu36Nb8Tl4 | 33.405 | 28 | −612987.69394 | −0.010 | 0.0044 |
